# Tests for magnetic moments: KRbTa3AuO9

The nominal charges in KRbTa3AuO9 are K +1, Rb +1, Ta +5, Au +1 and O -2.

Our DFT code, spin-polarised r²SCAN, polymorph S195, seeded moments: parallel (some lines and columns)
Crystal: 60 atoms, lattice volume = 940.386 Å³
Starting moments: Σ|m| = 60 μB on 60 of 60 sites
SCF iter   1: F=-211685.918484 eV  dr2=1.54e2  M=5.014 μB ∫|m|=10.189 μB
SCF iter   2: F=-211779.836779 eV  dr2=4.01e1  M=0.000 μB ∫|m|=6.699 μB
SCF iter  11: F=-211800.176176 eV  dr2=1.03e-4  M=0.000 μB ∫|m|=0.262 μB
SCF iter  20: F=-211800.177253 eV  dr2=1.94e-10  M=0.000 μB ∫|m|=0.000 μB
SCF converged after 20 iterations
Magnetization: 0.0000 μB (260.0000 up, 260.0000 down)
Absolute magnetization: 0.0000 μB (∫|ρ↑−ρ↓|, with the PAW one-centre terms)
E sigma→0 (E₀):  -211800.177253 eV

Our DFT code, spin-polarised r²SCAN, polymorph S195, seeded moments: opposed 1 (some lines and columns)
Crystal: 60 atoms, lattice volume = 940.386 Å³
Starting moments: Σ|m| = 60 μB on 60 of 60 sites
SCF iter   1: F=-211695.637141 eV  dr2=1.43e2  M=2.002 μB ∫|m|=13.117 μB
SCF iter   2: F=-211789.975982 eV  dr2=2.34e1  M=0.000 μB ∫|m|=8.785 μB
SCF iter  11: F=-211800.177085 eV  dr2=1.26e-4  M=0.000 μB ∫|m|=0.063 μB
SCF iter  20: F=-211800.177253 eV  dr2=8.03e-11  M=0.000 μB ∫|m|=0.000 μB
SCF converged after 20 iterations
Magnetization: 0.0000 μB (260.0000 up, 260.0000 down)
Absolute magnetization: 0.0000 μB (∫|ρ↑−ρ↓|, with the PAW one-centre terms)
E sigma→0 (E₀):  -211800.177253 eV

Our DFT code, spin-polarised r²SCAN, polymorph S195, seeded moments: opposed 2 (some lines and columns)
Crystal: 60 atoms, lattice volume = 940.386 Å³
Starting moments: Σ|m| = 60 μB on 60 of 60 sites
SCF iter   1: F=-211693.105155 eV  dr2=1.45e2  M=-2.181 μB ∫|m|=12.740 μB
SCF iter   2: F=-211783.252802 eV  dr2=3.36e1  M=0.000 μB ∫|m|=8.361 μB
SCF iter  11: F=-211800.176925 eV  dr2=1.81e-4  M=0.000 μB ∫|m|=0.104 μB
SCF iter  20: F=-211800.177253 eV  dr2=1.39e-10  M=0.000 μB ∫|m|=0.000 μB
SCF converged after 20 iterations
Magnetization: 0.0000 μB (260.0000 up, 260.0000 down)
Absolute magnetization: 0.0000 μB (∫|ρ↑−ρ↓|, with the PAW one-centre terms)
E sigma→0 (E₀):  -211800.177253 eV

Our DFT code, spin-polarised r²SCAN, polymorph S25, seeded moments: parallel (some lines and columns)
Crystal: 60 atoms, lattice volume = 941.359 Å³
Starting moments: Σ|m| = 60 μB on 60 of 60 sites
SCF iter   1: F=-211711.946968 eV  dr2=1.28e2  M=2.756 μB ∫|m|=9.355 μB
SCF iter   2: F=-211789.279682 eV  dr2=2.62e1  M=0.000 μB ∫|m|=6.668 μB
SCF iter  10: F=-211800.574848 eV  dr2=1.75e-4  M=0.000 μB ∫|m|=0.323 μB
SCF iter  19: F=-211800.576498 eV  dr2=1.43e-10  M=0.000 μB ∫|m|=0.000 μB
SCF converged after 19 iterations
Magnetization: 0.0000 μB (260.0000 up, 260.0000 down)
Absolute magnetization: 0.0001 μB (∫|ρ↑−ρ↓|, with the PAW one-centre terms)
E sigma→0 (E₀):  -211800.576498 eV

Our DFT code, spin-polarised r²SCAN, polymorph S25, seeded moments: opposed 1 (some lines and columns)
Crystal: 60 atoms, lattice volume = 941.359 Å³
Starting moments: Σ|m| = 60 μB on 60 of 60 sites
SCF iter   1: F=-211732.164784 eV  dr2=1.06e2  M=-0.000 μB ∫|m|=11.089 μB
SCF iter   2: F=-211787.463749 eV  dr2=2.72e1  M=0.000 μB ∫|m|=8.455 μB
SCF iter  10: F=-211800.575079 eV  dr2=1.44e-4  M=0.000 μB ∫|m|=0.253 μB
SCF iter  19: F=-211800.576498 eV  dr2=1.73e-10  M=0.000 μB ∫|m|=0.000 μB
SCF converged after 19 iterations
Magnetization: 0.0000 μB (260.0000 up, 260.0000 down)
Absolute magnetization: 0.0001 μB (∫|ρ↑−ρ↓|, with the PAW one-centre terms)
E sigma→0 (E₀):  -211800.576498 eV

Our DFT code, spin-polarised r²SCAN, polymorph S25, seeded moments: opposed 2 (some lines and columns)
Crystal: 60 atoms, lattice volume = 941.359 Å³
Starting moments: Σ|m| = 60 μB on 60 of 60 sites
SCF iter   1: F=-211733.837694 eV  dr2=1.04e2  M=-0.000 μB ∫|m|=10.513 μB
SCF iter   2: F=-211787.403799 eV  dr2=2.74e1  M=0.000 μB ∫|m|=8.175 μB
SCF iter  10: F=-211800.575246 eV  dr2=1.87e-4  M=0.000 μB ∫|m|=0.237 μB
SCF iter  19: F=-211800.576498 eV  dr2=1.85e-10  M=0.000 μB ∫|m|=0.000 μB
SCF converged after 19 iterations
Magnetization: 0.0000 μB (260.0000 up, 260.0000 down)
Absolute magnetization: 0.0001 μB (∫|ρ↑−ρ↓|, with the PAW one-centre terms)
E sigma→0 (E₀):  -211800.576498 eV

Our DFT code, spin-polarised r²SCAN, polymorph S281, seeded moments: parallel (some lines and columns)
Crystal: 60 atoms, lattice volume = 945.077 Å³
Starting moments: Σ|m| = 60 μB on 60 of 60 sites
SCF iter   1: F=-211307.315954 eV  dr2=5.53e2  M=14.240 μB ∫|m|=16.468 μB
SCF iter   2: F=-211776.138055 eV  dr2=4.70e1  M=0.000 μB ∫|m|=6.811 μB
SCF iter  10: F=-211800.032885 eV  dr2=1.37e-3  M=0.000 μB ∫|m|=0.179 μB
SCF iter  19: F=-211800.033159 eV  dr2=1.79e-9  M=0.000 μB ∫|m|=0.000 μB
SCF converged after 19 iterations
Magnetization: 0.0000 μB (260.0000 up, 260.0000 down)
Absolute magnetization: 0.0001 μB (∫|ρ↑−ρ↓|, with the PAW one-centre terms)
E sigma→0 (E₀):  -211800.033159 eV

Our DFT code, spin-polarised r²SCAN, polymorph S281, seeded moments: opposed 1 (some lines and columns)
Crystal: 60 atoms, lattice volume = 945.077 Å³
Starting moments: Σ|m| = 60 μB on 60 of 60 sites
SCF iter   1: F=-211339.052054 eV  dr2=5.19e2  M=0.340 μB ∫|m|=17.303 μB
SCF iter   2: F=-211774.181161 eV  dr2=4.83e1  M=0.000 μB ∫|m|=8.854 μB
SCF iter  11: F=-211800.033015 eV  dr2=2.62e-4  M=0.000 μB ∫|m|=0.052 μB
SCF iter  20: F=-211800.033159 eV  dr2=3.82e-10  M=0.000 μB ∫|m|=0.000 μB
SCF converged after 20 iterations
Magnetization: 0.0000 μB (260.0000 up, 260.0000 down)
Absolute magnetization: 0.0000 μB (∫|ρ↑−ρ↓|, with the PAW one-centre terms)
E sigma→0 (E₀):  -211800.033159 eV

Our DFT code, spin-polarised r²SCAN, polymorph S281, seeded moments: opposed 2 (some lines and columns)
Crystal: 60 atoms, lattice volume = 945.077 Å³
Starting moments: Σ|m| = 60 μB on 60 of 60 sites
SCF iter   1: F=-211337.717381 eV  dr2=5.21e2  M=-6.971 μB ∫|m|=18.197 μB
SCF iter   2: F=-211774.360081 eV  dr2=4.80e1  M=0.000 μB ∫|m|=8.604 μB
SCF iter  11: F=-211800.033004 eV  dr2=2.77e-4  M=0.000 μB ∫|m|=0.059 μB
SCF iter  20: F=-211800.033159 eV  dr2=5.23e-10  M=0.000 μB ∫|m|=0.000 μB
SCF converged after 20 iterations
Magnetization: 0.0000 μB (260.0000 up, 260.0000 down)
Absolute magnetization: 0.0000 μB (∫|ρ↑−ρ↓|, with the PAW one-centre terms)
E sigma→0 (E₀):  -211800.033159 eV

Our DFT code, spin-polarised r²SCAN, polymorph S45, seeded moments: parallel (some lines and columns)
Crystal: 60 atoms, lattice volume = 940.366 Å³
Starting moments: Σ|m| = 60 μB on 60 of 60 sites
SCF iter   1: F=-211740.295809 eV  dr2=9.89e1  M=0.153 μB ∫|m|=9.056 μB
SCF iter   2: F=-211788.480372 eV  dr2=2.71e1  M=0.000 μB ∫|m|=6.672 μB
SCF iter  10: F=-211800.494852 eV  dr2=1.31e-4  M=0.000 μB ∫|m|=0.247 μB
SCF iter  19: F=-211800.495855 eV  dr2=2.00e-10  M=0.000 μB ∫|m|=0.000 μB
SCF converged after 19 iterations
Magnetization: 0.0000 μB (260.0000 up, 260.0000 down)
Absolute magnetization: 0.0000 μB (∫|ρ↑−ρ↓|, with the PAW one-centre terms)
E sigma→0 (E₀):  -211800.495855 eV

Our DFT code, spin-polarised r²SCAN, polymorph S45, seeded moments: opposed 1 (some lines and columns)
Crystal: 60 atoms, lattice volume = 940.366 Å³
Starting moments: Σ|m| = 60 μB on 60 of 60 sites
SCF iter   1: F=-211737.948223 eV  dr2=9.97e1  M=0.000 μB ∫|m|=10.915 μB
SCF iter   2: F=-211787.752537 eV  dr2=2.68e1  M=0.000 μB ∫|m|=8.440 μB
SCF iter  10: F=-211800.494536 eV  dr2=1.48e-4  M=0.000 μB ∫|m|=0.244 μB
SCF iter  19: F=-211800.495855 eV  dr2=2.77e-10  M=0.000 μB ∫|m|=0.000 μB
SCF converged after 19 iterations
Magnetization: 0.0000 μB (260.0000 up, 260.0000 down)
Absolute magnetization: 0.0001 μB (∫|ρ↑−ρ↓|, with the PAW one-centre terms)
E sigma→0 (E₀):  -211800.495855 eV

Our DFT code, spin-polarised r²SCAN, polymorph S45, seeded moments: opposed 2 (some lines and columns)
Crystal: 60 atoms, lattice volume = 940.366 Å³
Starting moments: Σ|m| = 60 μB on 60 of 60 sites
SCF iter   1: F=-211736.740332 eV  dr2=1.01e2  M=-0.000 μB ∫|m|=10.901 μB
SCF iter   2: F=-211787.870615 eV  dr2=2.67e1  M=0.000 μB ∫|m|=8.198 μB
SCF iter  10: F=-211800.494638 eV  dr2=1.71e-4  M=0.000 μB ∫|m|=0.231 μB
SCF iter  19: F=-211800.495855 eV  dr2=2.78e-10  M=0.000 μB ∫|m|=0.000 μB
SCF converged after 19 iterations
Magnetization: 0.0000 μB (260.0000 up, 260.0000 down)
Absolute magnetization: 0.0001 μB (∫|ρ↑−ρ↓|, with the PAW one-centre terms)
E sigma→0 (E₀):  -211800.495855 eV

Our DFT code, spin-polarised r²SCAN, polymorph S91, seeded moments: parallel (some lines and columns)
Crystal: 60 atoms, lattice volume = 938.001 Å³
Starting moments: Σ|m| = 60 μB on 60 of 60 sites
SCF iter   1: F=-211710.623686 eV  dr2=1.29e2  M=3.094 μB ∫|m|=9.621 μB
SCF iter   2: F=-211780.041464 eV  dr2=4.04e1  M=0.000 μB ∫|m|=6.699 μB
SCF iter  10: F=-211800.373746 eV  dr2=3.56e-4  M=0.000 μB ∫|m|=0.500 μB
SCF iter  19: F=-211800.376033 eV  dr2=7.91e-10  M=0.000 μB ∫|m|=0.000 μB
SCF converged after 19 iterations
Magnetization: 0.0000 μB (260.0000 up, 260.0000 down)
Absolute magnetization: 0.0001 μB (∫|ρ↑−ρ↓|, with the PAW one-centre terms)
E sigma→0 (E₀):  -211800.376033 eV

Our DFT code, spin-polarised r²SCAN, polymorph S91, seeded moments: opposed 1 (some lines and columns)
Crystal: 60 atoms, lattice volume = 938.001 Å³
Starting moments: Σ|m| = 60 μB on 60 of 60 sites
SCF iter   1: F=-211739.631398 eV  dr2=9.76e1  M=-0.000 μB ∫|m|=10.800 μB
SCF iter   2: F=-211787.703088 eV  dr2=2.67e1  M=0.000 μB ∫|m|=8.438 μB
SCF iter  10: F=-211800.374688 eV  dr2=1.44e-4  M=0.000 μB ∫|m|=0.246 μB
SCF iter  19: F=-211800.376033 eV  dr2=1.58e-10  M=0.000 μB ∫|m|=0.000 μB
SCF converged after 19 iterations
Magnetization: 0.0000 μB (260.0000 up, 260.0000 down)
Absolute magnetization: 0.0001 μB (∫|ρ↑−ρ↓|, with the PAW one-centre terms)
E sigma→0 (E₀):  -211800.376033 eV

Our DFT code, spin-polarised r²SCAN, polymorph S91, seeded moments: opposed 2 (some lines and columns)
Crystal: 60 atoms, lattice volume = 938.001 Å³
Starting moments: Σ|m| = 60 μB on 60 of 60 sites
SCF iter   1: F=-211738.015718 eV  dr2=9.94e1  M=0.000 μB ∫|m|=10.408 μB
SCF iter   2: F=-211787.898776 eV  dr2=2.65e1  M=0.000 μB ∫|m|=7.835 μB
SCF iter  10: F=-211800.374782 eV  dr2=1.50e-4  M=0.000 μB ∫|m|=0.238 μB
SCF iter  19: F=-211800.376033 eV  dr2=1.73e-10  M=0.000 μB ∫|m|=0.000 μB
SCF converged after 19 iterations
Magnetization: 0.0000 μB (260.0000 up, 260.0000 down)
Absolute magnetization: 0.0001 μB (∫|ρ↑−ρ↓|, with the PAW one-centre terms)
E sigma→0 (E₀):  -211800.376033 eV
